# A shear to the peak of the stress for S2: MnSnOF6

Its self-consistent runs, the preliminary ones and those for corrections included. Energies and band edges depend on the cutoff and k-points, and different programs and functionals share no zero. A gap that is reported also takes in k-points off these meshes
| Program | Functional | Cutoff (eV) | Cell | Å³/atom | k-points | Energy (eV) | Band edges on its mesh (eV) | Pressure (GPa) | Largest force (eV/Å) |
| --- | --- | --- | --- | --- | --- | --- | --- | --- | --- |
| Our DFT code | r2scan+rvv10 (spin) | 500 | Mn4Sn4O4F24 | 14.031 | 11 | −61467.21697 | 3.7805 5.7939 | −0.227 | 0.1402 |
| Our DFT code | r2scan+rvv10 (spin) | 500 | Mn4Sn4O4F24 | 14.026 | 11 | −61467.25912 | 3.8491 5.7142 | −0.000 | 0.0009 |
| Our DFT code | r2scan+rvv10 (spin) | 500 | Mn4Sn4O4F24 | 14.026 | 30 | −61467.25907 | 3.8491 5.7142 | −0.000 | 0.0009 |
| Our DFT code | r2scan+rvv10 (spin) | 500 | Mn4Sn4O4F24 | 14.026 | 13 | −61467.24746 | 3.8472 5.7175 | 0.014 | 0.0011 |
| Our DFT code | r2scan+rvv10 (spin) | 500 | Mn4Sn4O4F24 | 14.167 | 13 | −61467.23903 | 3.7012 5.6450 | −0.356 | 0.0015 |
| Our DFT code | r2scan+rvv10 (spin) | 500 | Mn4Sn4O4F24 | 14.167 | 13 | −61467.23372 | 3.7027 5.5921 | −0.473 | 0.0007 |
| Our DFT code | r2scan+rvv10 (spin) | 500 | Mn4Sn4O4F24 | 14.167 | 13 | −61467.23791 | 3.7069 5.5867 | −0.413 | 0.0010 |
| Our DFT code | r2scan+rvv10 (spin) | 500 | Mn4Sn4O4F24 | 14.032 | 13 | −61467.24766 | 3.8413 5.7105 | −0.000 | 0.0005 |
| Our DFT code | r2scan+rvv10 (spin) | 500 | Mn4Sn4O4F24 | 14.050 | 13 | −61467.08195 | 3.8294 5.6798 | 0.085 | 0.0008 |
| Our DFT code | r2scan+rvv10 (spin) | 500 | Mn4Sn4O4F24 | 14.064 | 13 | −61467.08217 | 3.8162 5.6462 | −0.000 | 0.0007 |
| Our DFT code | r2scan+rvv10 (spin) | 500 | Mn4Sn4O4F24 | 14.106 | 13 | −61466.68301 | 3.7953 5.3616 | 0.231 | 0.0015 |
| Our DFT code | r2scan+rvv10 (spin) | 500 | Mn4Sn4O4F24 | 14.167 | 13 | −61466.68321 | 3.7280 5.3030 | −0.025 | 0.0012 |
| Our DFT code | r2scan+rvv10 (spin) | 500 | Mn4Sn4O4F24 | 14.172 | 13 | −61466.68511 | 3.7268 5.3048 | −0.001 | 0.0019 |
| Our DFT code | r2scan+rvv10 (spin) | 500 | Mn4Sn4O4F24 | 14.279 | 13 | −61466.32568 | 3.6277 5.1554 | 0.220 | 0.0013 |
| Our DFT code | r2scan+rvv10 (spin) | 500 | Mn4Sn4O4F24 | 14.515 | 13 | −61466.43870 | 3.4413 5.0549 | 0.178 | 0.0008 |
| Our DFT code | r2scan+rvv10 (spin) | 500 | Mn4Sn4O4F24 | 14.635 | 13 | −61466.44984 | 3.3442 4.9875 | 0.001 | 0.0014 |
| Our DFT code | r2scan+rvv10 (spin) | 500 | Mn4Sn4O4F24 | 14.628 | 13 | −61466.44930 | 3.3490 4.9901 | 0.004 | 0.0012 |
| Our DFT code | r2scan+rvv10 (spin) | 500 | Mn4Sn4O4F24 | 14.118 | 13 | −61466.88114 | 3.7787 5.5149 | −0.040 | 0.0014 |
| Our DFT code | r2scan+rvv10 (spin) | 500 | Mn4Sn4O4F24 | 14.090 | 13 | −61466.87925 | 3.8047 5.5072 | −0.007 | 0.0007 |
| Our DFT code | r2scan+rvv10 (spin) | 500 | Mn4Sn4O4F24 | 14.225 | 13 | −61466.51389 | 3.6694 5.2291 | 0.076 | 0.0011 |
| Our DFT code | r2scan+rvv10 (spin) | 500 | Mn4Sn4O4F24 | 14.336 | 13 | −61466.54566 | 3.5920 5.1818 | 0.136 | 0.0016 |
| Our DFT code | r2scan+rvv10 (spin) | 500 | Mn4Sn4O4F24 | 14.437 | 13 | −61466.55303 | 3.5122 5.1214 | 0.024 | 0.0009 |
| Our DFT code | r2scan+rvv10 (spin) | 500 | Mn4Sn4O4F24 | 14.440 | 13 | −61466.55282 | 3.5085 5.1176 | 0.007 | 0.0011 |
| Our DFT code | r2scan+rvv10 (spin) | 500 | Mn4Sn4O4F24 | 14.077 | 13 | −61466.98722 | 3.8103 5.5901 | −0.010 | 0.0015 |
| Our DFT code | r2scan+rvv10 (spin) | 500 | Mn4Sn4O4F24 | 14.102 | 13 | −61466.77133 | 3.7908 5.3941 | 0.002 | 0.0017 |
| Our DFT code | r2scan+rvv10 (spin) | 500 | Mn4Sn4O4F24 | 14.114 | 13 | −61466.77369 | 3.7829 5.3912 | 0.010 | 0.0022 |
